# Searches of neighbouring compositions: NaCuAgAuO2

DFT here is VASP in r²SCAN+rVV10. “The potential” is a learned interatomic potential.

The lowest states of the two searches for Na2Cu2Ag3Au3O5, in the potential:
group  atoms  Å³/atom  meV/atom
P1        30    13.75       0.0
P1        30    13.80       0.7
P1        30    14.01       1.1
P1        30    13.70       3.2
P1        30    13.65       4.2
P1        30    13.74       5.4
P1        60    14.94      27.7
P1        60    15.01      28.9
P1        60    15.02      31.4
P1        60    14.93      43.9
Cm        60    14.46      44.8
P1        60    13.91      44.9

The lowest of them:
P1; a 5.149, b 5.563, c 15.089, α 81.4, β 84.2, γ 75.3
Na 0.207 0.245 0.854
Na 0.169 0.911 0.070
Na 0.205 0.747 0.852
Na 0.150 0.409 0.069
Cu 0.734 0.164 0.744
Cu 0.680 0.830 0.961
Cu 0.734 0.663 0.744
Cu 0.680 0.329 0.962
Ag 0.288 0.066 0.630
Ag 0.665 0.079 0.379
Ag 0.696 0.569 0.384
Ag 0.289 0.569 0.630
Ag 0.686 0.864 0.219
Ag 0.142 0.247 0.295
Au 0.739 0.241 0.543
Au 0.207 0.405 0.469
Au 0.598 0.397 0.188
Au 0.740 0.744 0.544
Au 0.206 0.912 0.466
Au 0.194 0.743 0.310
O 0.446 0.125 0.986
O 0.495 0.961 0.768
O 0.976 0.365 0.724
O 0.213 0.601 0.186
O 0.918 0.030 0.943
O 0.443 0.627 0.981
O 0.495 0.460 0.768
O 0.974 0.866 0.723
O 0.950 0.154 0.175
O 0.916 0.533 0.940
Na has 5 or 6 O at 2.25–2.37 Å; Cu has 4 O at 1.83–1.86 Å; Ag has 0 to 3 O at 2.33–3.28 Å; Au has 0 to 2 O at 1.98–2.12 Å.

The lowest states of the two searches for Na2Cu3Ag2Au3O5, in the potential:
group  atoms  Å³/atom  meV/atom
P1        60    13.47       0.0
P1        60    13.47       1.0
P1        60    13.45       1.4
P1        30    13.59       1.4
P1        30    13.53       1.5
P1        60    13.55       2.8
P1        60    13.46       3.1
P1        60    13.56       3.2
Cm        15    13.01       6.1
P1        15    13.09       8.0
P1        60    13.55       8.7
P1        30    13.94       8.8

The lowest of them:
P1; a 8.194, b 8.202, c 12.813, α 99.3, β 107.1, γ 92.6
Na 0.853 0.838 0.091
Na 0.486 0.804 0.888
Na 0.600 0.576 0.071
Na 0.737 0.051 0.885
Na 0.362 0.333 0.095
Na 0.990 0.298 0.884
Na 0.100 0.074 0.067
Na 0.236 0.549 0.883
Cu 0.476 0.631 0.320
Cu 0.111 0.588 0.101
Cu 0.222 0.036 0.843
Cu 0.231 0.384 0.320
Cu 0.866 0.339 0.105
Cu 0.474 0.286 0.848
Cu 0.973 0.128 0.315
Cu 0.612 0.089 0.105
Cu 0.724 0.537 0.850
Cu 0.727 0.883 0.315
Cu 0.361 0.836 0.105
Cu 0.971 0.785 0.845
Ag 0.226 0.895 0.329
Ag 0.978 0.643 0.329
Ag 0.389 0.485 0.666
Ag 0.390 0.975 0.658
Ag 0.727 0.392 0.327
Ag 0.639 0.225 0.656
Ag 0.478 0.142 0.329
Ag 0.887 0.477 0.656
Au 0.061 0.938 0.500
Au 0.636 0.733 0.661
Au 0.314 0.678 0.491
Au 0.140 0.720 0.655
Au 0.302 0.191 0.494
Au 0.558 0.940 0.497
Au 0.561 0.435 0.500
Au 0.135 0.236 0.662
Au 0.815 0.177 0.490
Au 0.801 0.691 0.492
Au 0.885 0.984 0.664
Au 0.057 0.438 0.495
O 0.318 0.605 0.072
O 0.147 0.818 0.128
O 0.923 0.905 0.279
O 0.507 0.525 0.863
O 0.198 0.797 0.830
O 0.074 0.359 0.074
O 0.902 0.571 0.129
O 0.006 0.343 0.303
O 0.740 0.763 0.857
O 0.453 0.052 0.838
O 0.831 0.112 0.074
O 0.657 0.332 0.132
O 0.427 0.409 0.283
O 0.992 0.020 0.854
O 0.705 0.311 0.838
O 0.567 0.849 0.077
O 0.390 0.065 0.132
O 0.501 0.844 0.303
O 0.240 0.273 0.848
O 0.943 0.549 0.840
Na has 5 O at 2.22–2.57 Å; Cu has 2 or 4 O at 1.80–1.97 Å; Ag has 1 or 3 O at 2.19–2.46 Å; Au has 0 or 1 O at 2.14–2.69 Å.

The lowest states of the two searches for Na2Cu3Ag3Au2O5, in the potential:
group  atoms  Å³/atom  meV/atom
Cm        30    13.04       0.0
P1        60    13.32       1.9
P1        30    13.26       3.3
Cm        15    13.04       4.3
P1        60    13.35       4.6
P1        30    13.56       4.9
Cm        30    13.32       5.0
P1        60    13.32      13.9
P1        60    13.30      26.3
P1        60    13.29      27.1
P1        30    13.39      27.2
P1        30    13.44      29.4

The lowest of them:
Cm; a 29.221, b 2.847, c 9.668, α 90.0, β 103.3, γ 90.0
Na 2a 0.474 0.000 0.061
Na 2a 0.422 0.500 0.755
Na 2a 0.480 0.000 0.592
Na 2a 0.424 0.500 0.268
Cu 2a 0.372 0.500 0.965
Cu 2a 0.325 0.500 0.674
Cu 2a 0.023 0.500 0.367
Cu 2a 0.373 0.000 0.440
Cu 2a 0.321 0.000 0.160
Cu 2a 0.028 0.000 0.890
Ag 2a 0.264 0.000 0.834
Ag 2a 0.135 0.500 0.433
Ag 2a 0.083 0.000 0.189
Ag 2a 0.264 0.500 0.349
Ag 2a 0.221 0.500 0.049
Ag 2a 0.135 0.000 0.943
Au 2a 0.179 0.000 0.243
Au 2a 0.220 0.000 0.547
Au 2a 0.178 0.500 0.746
Au 2a 0.096 0.000 0.643
O 2a 0.008 0.000 0.232
O 2a 0.356 0.000 0.809
O 2a 0.306 0.000 0.544
O 2a 0.029 0.000 0.506
O 2a 0.415 0.500 0.517
O 2a 0.484 0.000 0.831
O 2a 0.339 0.500 0.304
O 2a 0.299 0.500 0.027
O 2a 0.071 0.500 0.971
O 2a 0.399 0.000 0.088
Na has 4 or 5 O at 2.23–2.58 Å; Cu has 4 O at 1.90–2.05 Å; Ag has 0 to 3 O at 2.32–2.75 Å; Au has 0 or 1 O at 2.10–2.51 Å.

The lowest states of the two searches for Na3Cu2Ag2Au3O5, in the potential:
group  atoms  Å³/atom  meV/atom
P1        60    13.51       0.0
Pm        60    13.64       2.8
P1        60    13.64       5.7
P1        60    13.51       6.1
P1        60    13.51       6.6
P1        60    13.54       7.3
P1        15    13.92      73.2
P1        15    13.87      76.0
P1        30    13.95      77.8
Cm        30    13.82      79.4
P1        30    13.90      86.8
Cm        15    13.78      86.9

The lowest of them:
P1; a 5.675, b 6.669, c 21.430, α 91.2, β 90.2, γ 90.0
Na 0.461 0.974 0.885
Na 0.709 0.481 0.895
Na 0.709 0.979 0.687
Na 0.709 0.715 0.008
Na 0.956 0.987 0.102
Na 0.957 0.972 0.888
Na 0.957 0.454 0.102
Na 0.463 0.453 0.099
Na 0.209 0.466 0.898
Na 0.211 0.722 0.005
Na 0.463 0.987 0.099
Na 0.211 0.212 0.997
Cu 0.960 0.240 0.783
Cu 0.959 0.219 0.209
Cu 0.708 0.697 0.782
Cu 0.961 0.733 0.196
Cu 0.457 0.242 0.783
Cu 0.459 0.219 0.208
Cu 0.207 0.705 0.782
Cu 0.460 0.732 0.194
Ag 0.709 0.503 0.321
Ag 0.709 0.971 0.337
Ag 0.716 0.507 0.651
Ag 0.210 0.502 0.322
Ag 0.209 0.983 0.667
Ag 0.211 0.007 0.482
Ag 0.211 0.971 0.336
Ag 0.214 0.510 0.651
Au 0.711 0.212 0.993
Au 0.711 0.477 0.509
Au 0.961 0.205 0.580
Au 0.960 0.274 0.408
Au 0.711 0.007 0.482
Au 0.960 0.781 0.571
Au 0.960 0.707 0.416
Au 0.210 0.478 0.507
Au 0.462 0.204 0.581
Au 0.460 0.274 0.409
Au 0.463 0.781 0.572
Au 0.461 0.707 0.417
O 0.946 0.443 0.991
O 0.701 0.223 0.150
O 0.698 0.217 0.265
O 0.714 0.291 0.729
O 0.715 0.187 0.837
O 0.945 0.984 0.996
O 0.703 0.722 0.134
O 0.700 0.747 0.252
O 0.446 0.745 0.724
O 0.447 0.667 0.839
O 0.476 0.442 0.988
O 0.217 0.222 0.148
O 0.220 0.217 0.265
O 0.202 0.278 0.727
O 0.203 0.183 0.838
O 0.476 0.984 0.992
O 0.218 0.722 0.133
O 0.222 0.745 0.252
O 0.968 0.747 0.725
O 0.969 0.669 0.839
Na has 3 to 5 O at 2.14–2.75 Å; Cu has 4 O at 1.83–1.98 Å; Ag has 0 to 3 O at 2.23–2.64 Å; Au has 0 or 4 O at 2.02–2.04 Å.

The lowest states of the two searches for Na3Cu2Ag3Au2O5, in the potential:
group  atoms  Å³/atom  meV/atom
P1        30    14.92       0.0
P1        30    14.87       2.3
P1        30    14.90       2.9
P1        30    14.91       3.3
P1        30    14.93       3.7
P1        30    14.91       4.0
P1        30    15.27      15.6
P1        30    15.30      16.2
P1        30    15.27      16.5
P1        30    15.26      17.7
P1        30    15.23      19.8
P1        30    15.17      21.3

The lowest of them:
P1; a 5.774, b 8.132, c 10.634, α 112.1, β 101.9, γ 93.5
Na 0.094 0.417 0.141
Na 0.587 0.409 0.146
Na 0.688 0.813 0.362
Na 0.196 0.803 0.355
Na 0.401 0.607 0.741
Na 0.900 0.609 0.754
Cu 0.238 0.511 0.446
Cu 0.437 0.316 0.839
Cu 0.539 0.206 0.550
Cu 0.760 0.018 0.963
Ag 0.151 0.117 0.254
Ag 0.378 0.949 0.676
Ag 0.043 0.217 0.544
Ag 0.257 0.020 0.949
Ag 0.723 0.504 0.451
Ag 0.931 0.293 0.830
Au 0.649 0.115 0.255
Au 0.864 0.908 0.663
Au 0.552 0.712 0.052
Au 0.047 0.715 0.053
O 0.455 0.038 0.368
O 0.843 0.194 0.143
O 0.672 0.846 0.782
O 0.045 0.951 0.534
O 0.844 0.662 0.172
O 0.252 0.748 0.930
O 0.063 0.488 0.565
O 0.411 0.559 0.335
O 0.266 0.285 0.957
O 0.618 0.373 0.732
Na has 4 O at 2.22–2.50 Å; Cu has 2 O at 1.83–1.85 Å; Ag has 2 O at 2.12–2.22 Å; Au has 2 O at 2.00–2.05 Å.

The lowest states of the two searches for Na3Cu3Ag2Au2O5, in the potential:
group  atoms  Å³/atom  meV/atom
P1        60    13.43       0.0
Pm        60    14.15       7.0
P1        60    14.10       8.2
Pm        60    13.76       8.2
P1        60    13.74       8.7
Pm        60    14.21       8.9
P1        30    13.50      17.6
P1        30    13.11      20.5
P1        30    13.01      24.1
P1        30    13.59      28.3
P1        30    13.37      28.3
P1        30    13.66      29.3

The lowest of them:
P1; a 5.627, b 7.207, c 19.985, α 96.0, β 90.1, γ 90.1
Na 0.532 0.681 0.640
Na 0.532 0.667 0.846
Na 0.534 0.946 0.100
Na 0.036 0.670 0.634
Na 0.531 0.310 0.876
Na 0.282 0.979 0.918
Na 0.286 0.121 0.629
Na 0.034 0.673 0.844
Na 0.033 0.945 0.106
Na 0.787 0.121 0.631
Na 0.035 0.330 0.880
Na 0.788 0.981 0.914
Cu 0.783 0.827 0.512
Cu 0.284 0.979 0.764
Cu 0.534 0.253 0.029
Cu 0.284 0.382 0.535
Cu 0.534 0.422 0.733
Cu 0.533 0.667 0.998
Cu 0.293 0.826 0.512
Cu 0.786 0.981 0.764
Cu 0.033 0.243 0.029
Cu 0.785 0.382 0.535
Cu 0.034 0.426 0.733
Cu 0.033 0.677 0.999
Ag 0.284 0.246 0.199
Ag 0.536 0.509 0.418
Ag 0.784 0.621 0.166
Ag 0.537 0.124 0.448
Ag 0.785 0.246 0.199
Ag 0.036 0.491 0.419
Ag 0.284 0.621 0.166
Ag 0.037 0.088 0.447
Au 0.535 0.535 0.281
Au 0.288 0.815 0.369
Au 0.535 0.925 0.249
Au 0.786 0.214 0.334
Au 0.035 0.534 0.282
Au 0.783 0.815 0.369
Au 0.035 0.923 0.252
Au 0.286 0.214 0.334
O 0.792 0.703 0.062
O 0.535 0.541 0.532
O 0.523 0.970 0.702
O 0.792 0.432 0.797
O 0.273 0.266 0.968
O 0.275 0.193 0.087
O 0.034 0.228 0.549
O 0.275 0.441 0.671
O 0.045 0.984 0.828
O 0.793 0.683 0.936
O 0.274 0.703 0.062
O 0.538 0.981 0.542
O 0.048 0.962 0.700
O 0.276 0.432 0.797
O 0.793 0.264 0.967
O 0.792 0.193 0.087
O 0.037 0.673 0.517
O 0.793 0.441 0.671
O 0.524 0.982 0.829
O 0.272 0.678 0.936
Na has 4 or 5 O at 2.20–2.60 Å; Cu has 2 or 4 O at 1.82–1.97 Å; Ag has 1 O at 2.19–2.26 Å.
